# A search for the easiest sulfiding for F1-1: BaMgZnCd2O5

Its self-consistent runs, the preliminary ones and those for corrections included. Energies and band edges depend on the cutoff and k-points, and different programs and functionals share no zero
| Program | Functional | Cutoff (eV) | Cell | Å³/atom | k-points | Energy (eV) | Pressure (GPa) | Largest force (eV/Å) |
| --- | --- | --- | --- | --- | --- | --- | --- | --- |
| VASP | r2scan+rvv10 (spin) | 500 | Cd1O1 | 13.003 | 16 | −28.12849 |  | 0.0000 |
| VASP | r2scan+rvv10 | 600 | Cd1O1 | 12.897 | 35 | −28.12960 | −0.056 | 0.0000 |
| VASP | r2scan+rvv10 (spin) | 500 | Cd1O1 | 12.897 | 29 | −28.13166 |  | 0.0000 |
| VASP | r2scan+rvv10 | 500 | Cd1O1 | 12.897 | 29 | −28.13166 |  | 0.0000 |
| VASP | r2scan+rvv10 | 600 | Cd1O1 | 12.897 | 145 | −28.12978 | −0.031 | 0.0000 |
| VASP | r2scan+rvv10 (spin) | 500 | Mg1O1 | 9.263 | 16 | −15.89598 |  | 0.0000 |
| VASP | r2scan+rvv10 | 600 | Mg1O1 | 9.173 | 16 | −15.89379 | 0.041 | 0.0000 |
| VASP | r2scan+rvv10 | 600 | Mg1O1 | 9.173 | 47 | −15.89402 | 0.042 | 0.0000 |
| VASP | r2scan+rvv10 (spin) | 500 | Ba3Zn3O6 | 16.781 | 7 | −169.81212 |  | 0.0660 |
| VASP | r2scan+rvv10 | 600 | Ba3Zn3O6 | 16.633 | 6 | −169.81288 | −0.020 | 0.0132 |
| VASP | r2scan+rvv10 | 600 | Ba3Zn3O6 | 16.633 | 19 | −169.81698 | −0.026 | 0.0138 |
| VASP | r2scan+rvv10 | 600 | S1H2 | 650.000 | 1 | −14.82476 | −0.001 | 0.0001 |
| VASP | r2scan+rvv10 | 600 | O1H2 | 650.000 | 1 | −15.06425 | −0.002 | 0.0013 |
| VASP | r2scan+rvv10 | 600 | O1H2 | 650.000 | 1 | −15.06426 | −0.002 | 0.0012 |
| VASP | r2scan+rvv10 (spin) | 500 | Ba2Zn2S2O2 | 19.496 | 12 | −115.61669 |  | 0.0226 |
| VASP | r2scan+rvv10 | 600 | Ba2Zn2S2O2 | 19.245 | 10 | −115.61892 | −0.019 | 0.0047 |
| VASP | r2scan+rvv10 | 600 | Ba2Zn2S2O2 | 19.245 | 34 | −115.62831 | 0.055 | 0.0106 |
| VASP | r2scan+rvv10 (spin) | 500 | Zn2O2 | 11.788 | 21 | −35.15906 |  | 0.0176 |
| VASP | r2scan+rvv10 | 600 | Zn2O2 | 11.757 | 10 | −35.15202 | −0.087 | 0.0009 |
| VASP | r2scan+rvv10 | 600 | Zn2O2 | 11.757 | 48 | −35.15797 | −0.015 | 0.0007 |
| VASP | r2scan+rvv10 (spin) | 500 | Mg31Zn1O32 | 9.289 | 4 | −510.14192 |  | 0.0697 |
| VASP | r2scan+rvv10 | 600 | Mg31Zn1O32 | 9.190 | 4 | −510.17257 | 0.064 | 0.0024 |
| VASP | r2scan+rvv10 | 600 | Mg31Zn1O32 | 9.190 | 6 | −510.17425 | 0.020 | 0.0025 |
| VASP | r2scan+rvv10 (spin) | 500 | Ba2Cd2O2S2 | 23.769 | 10 | −136.70889 |  | 0.0178 |
| VASP | r2scan+rvv10 | 600 | Ba2Cd2O2S2 | 23.503 | 8 | −136.69668 | 0.000 | 0.0074 |
| VASP | r2scan+rvv10 | 600 | Ba2Cd2O2S2 | 23.503 | 16 | −136.72246 | −0.008 | 0.0123 |
| VASP | r2scan+rvv10 (spin) | 500 | Ba1Zn2O3 | 13.261 | 18 | −74.16873 |  | 0.0431 |
| VASP | r2scan+rvv10 | 600 | Ba1Zn2O3 | 13.163 | 15 | −74.16369 | −0.024 | 0.0113 |
| VASP | r2scan+rvv10 | 600 | Ba1Zn2O3 | 13.163 | 48 | −74.16562 | −0.027 | 0.0098 |
| VASP | r2scan+rvv10 (spin) | 500 | Ba8Zn4O12 | 17.399 | 6 | −382.39404 |  | 0.0990 |
| VASP | r2scan+rvv10 | 600 | Ba8Zn4O12 | 17.186 | 6 | −382.40817 | −0.005 | 0.0104 |
| VASP | r2scan+rvv10 | 600 | Ba8Zn4O12 | 17.186 | 22 | −382.41396 | −0.021 | 0.0098 |
| VASP | r2scan+rvv10 (spin) | 500 | Mg15Zn1O16 | 9.302 | 6 | −255.84457 |  | 0.0774 |
| VASP | r2scan+rvv10 | 600 | Mg15Zn1O16 | 9.207 | 6 | −255.85783 | 0.028 | 0.0019 |
| VASP | r2scan+rvv10 | 600 | Mg15Zn1O16 | 9.207 | 15 | −255.85913 | −0.015 | 0.0025 |
